# A molecule's splitting by DFT for F1-1: CoRe6Au

Its self-consistent runs, the preliminary ones and those for corrections included. Energies and band edges depend on the cutoff and k-points, and different programs and functionals share no zero. A gap that is reported also takes in k-points off these meshes
| Program | Functional | Cutoff (eV) | Cell | Å³/atom | k-points | Energy (eV) | Band edges on its mesh (eV) | Pressure (GPa) | Largest force (eV/Å) |
| --- | --- | --- | --- | --- | --- | --- | --- | --- | --- |
| Our DFT code | r2scan | 500 | Re12Co2Au2 | 14.180 | 16 | −167158.72642 |  | 2.413 | 0.0565 |
| Our DFT code | r2scan | 500 | Re12Co2Au2 | 14.286 | 42 | −167158.78756 |  | 0.018 | 0.0060 |
| Our DFT code | r2scan | 500 | Re12Co2Au2 | 14.286 | 80 | −167158.78205 |  | 0.053 | 0.0338 |
| Our DFT code | r2scan | 500 | Au2Re12Co2 | 33.729 | 20 | −167151.96943 |  | −1.978 | 0.0169 |
| Our DFT code | r2scan | 500 | O1H2 | 650.000 | 1 | −600.36901 | −7.5538 −0.3217 | 0.000 | 0.0192 |
| Our DFT code | r2scan | 500 | Au4Re24Co4O1H2 | 30.838 | 10 | −334904.32245 |  | −1.915 | 0.4830 |
| Our DFT code | r2scan | 500 | Au4Re24Co4 | 33.729 | 7 | −334303.96517 |  | −1.988 | 0.0489 |
| Our DFT code | r2scan | 500 | Au4Re24Co4O1H2 | 30.838 | 10 | −334904.09464 |  | −2.022 | 0.4306 |
| Our DFT code | r2scan | 500 | Au4Re24Co4O1H2 | 30.838 | 10 | −334904.35373 |  | −1.849 | 0.4277 |
| Our DFT code | r2scan | 500 | Au4Re24Co4O1H2 | 30.838 | 10 | −334904.14894 |  | −1.627 | 1.1983 |
| Our DFT code | r2scan | 500 | Au4Re24Co4O1H2 | 30.838 | 10 | −334904.37582 |  | −1.852 | 0.1204 |
| Our DFT code | r2scan | 500 | Au4Re24Co4O1H2 | 30.838 | 10 | −334904.38661 |  | −1.760 | 0.1138 |
| Our DFT code | r2scan | 500 | Au4Re24Co4O1H2 | 30.838 | 10 | −334904.38785 |  | −1.788 | 0.0727 |
| Our DFT code | r2scan | 500 | Au4Re24Co4O1H2 | 30.838 | 10 | −334904.45751 |  | −1.873 | 0.9094 |
| Our DFT code | r2scan | 500 | Au4Re24Co4O1H2 | 30.838 | 10 | −334904.35097 |  | −2.008 | 0.2944 |
| Our DFT code | r2scan | 500 | Au4Re24Co4O1H2 | 30.838 | 10 | −334904.35287 |  | −2.007 | 0.2579 |
| Our DFT code | r2scan | 500 | Au4Re24Co4O1H2 | 30.838 | 10 | −334904.41029 |  | −2.043 | 0.2764 |
| Our DFT code | r2scan | 500 | Au4Re24Co4O1H2 | 30.838 | 10 | −334904.47716 |  | −2.067 | 0.2913 |
| Our DFT code | r2scan | 500 | Au4Re24Co4O1H2 | 30.838 | 10 | −334904.57457 |  | −2.221 | 0.3035 |
| Our DFT code | r2scan | 500 | Au4Re24Co4O1H2 | 30.838 | 10 | −334904.68765 |  | −2.417 | 0.2888 |
| Our DFT code | r2scan | 500 | Au4Re24Co4O1H2 | 30.838 | 10 | −334904.83294 |  | −2.639 | 0.5191 |
| Our DFT code | r2scan | 500 | Au4Re24Co4O1H2 | 30.838 | 10 | −334904.92254 |  | −2.663 | 0.6574 |
| Our DFT code | r2scan | 500 | Au4Re24Co4O1H2 | 30.838 | 10 | −334905.01913 |  | −2.377 | 0.5747 |
| Our DFT code | r2scan | 500 | Au4Re24Co4O1H2 | 30.838 | 10 | −334905.00433 |  | −1.935 | 0.4369 |
| Our DFT code | r2scan | 500 | Au4Re24Co4O1H2 | 30.838 | 10 | −334905.02545 |  | −2.168 | 0.5518 |
| Our DFT code | r2scan | 500 | Au4Re24Co4O1H2 | 30.838 | 10 | −334905.03403 |  | −1.959 | 0.4844 |
| Our DFT code | r2scan | 500 | Au4Re24Co4O1H2 | 30.838 | 10 | −334905.03119 |  | −1.939 | 0.4861 |
| Our DFT code | r2scan | 500 | Au4Re24Co4O1H2 | 30.838 | 10 | −334905.04882 |  | −1.945 | 0.5058 |
| Our DFT code | r2scan | 500 | Au4Re24Co4O1H2 | 30.838 | 7 | −334905.04888 |  | −1.945 | 0.5058 |
| Our DFT code | r2scan | 500 | Au4Re24Co4O1H2 | 30.838 | 10 | −334904.98500 |  | −1.958 | 0.6223 |
| Our DFT code | r2scan | 500 | Au4Re24Co4O1H2 | 30.838 | 10 | −334904.52302 |  | −1.958 | 0.3022 |
| Our DFT code | r2scan | 500 | Au4Re24Co4O1H2 | 30.838 | 7 | −334905.11026 |  | −1.954 | 0.0633 |
| Our DFT code | r2scan | 500 | Au4Re24Co4O1H2 | 30.838 | 10 | −334905.11106 |  | −1.937 | 0.0622 |
| Our DFT code | r2scan | 500 | Au4Re24Co4O1H2 | 30.838 | 10 | −334905.47260 |  | −1.685 | 0.1625 |
| Our DFT code | r2scan | 500 | Au4Re24Co4O1H2 | 30.838 | 20 | −334904.33483 |  | −1.766 | 0.0731 |
| Our DFT code | r2scan | 500 | Au4Re24Co4 | 33.729 | 13 | −334303.90399 |  | −1.963 | 0.0158 |
| Our DFT code | r2scan | 500 | Au4Re24Co4O1H2 | 30.838 | 20 | −334905.05041 |  | −1.917 | 0.0619 |
| Our DFT code | r2scan | 500 | Au4Re24Co4O1H2 | 30.838 | 20 | −334905.43120 |  | −1.670 | 0.1421 |
